# Excerpts of the DFT runs: KEr3Te3Br18Cl4

Calculated with VASP (r²SCAN+rVV10).

The nominal charges in KEr3Te3Br18Cl4 are K +1, Er +3, Te +4, Br -1 and Cl -1.

VASP, the last line of OSZICAR for every state that had DFT:
polymorph F1, state F2-1, 58 atoms: 1 F= -.96108750E+03 E0= -.96108750E+03  d E =-.263768E-15
    E0 / atoms = -961.08750 / 58 = -16.57047 eV
polymorph F1, state F1-1, 58 atoms: 1 F= -.96108599E+03 E0= -.96108599E+03  d E =-.228092E-19
    E0 / atoms = -961.08599 / 58 = -16.57045 eV
polymorph F1, state F1-117, 58 atoms: 1 F= -.96099645E+03 E0= -.96099645E+03  d E =-.572130E-14
    E0 / atoms = -960.99645 / 58 = -16.56890 eV
polymorph F1, state F2-256, 58 atoms: 1 F= -.96089116E+03 E0= -.96089116E+03  d E =-.133258E-24
    E0 / atoms = -960.89116 / 58 = -16.56709 eV
polymorph F1, state F1-771, 58 atoms: 1 F= -.96082067E+03 E0= -.96082067E+03  d E =-.491234E-16
    E0 / atoms = -960.82067 / 58 = -16.56587 eV
polymorph S542, state S530, 58 atoms: 1 F= -.96063267E+03 E0= -.96063267E+03  d E =-.244192E-11
    E0 / atoms = -960.63267 / 58 = -16.56263 eV
polymorph F1, state F1-1341, 58 atoms: 1 F= -.96061997E+03 E0= -.96061997E+03  d E =-.325786E-16
    E0 / atoms = -960.61997 / 58 = -16.56241 eV
polymorph F1, state F2-636, 58 atoms: 1 F= -.96061385E+03 E0= -.96061385E+03  d E =-.949829E-31
    E0 / atoms = -960.61385 / 58 = -16.56231 eV
polymorph S542, state S542, 58 atoms: 1 F= -.96060524E+03 E0= -.96060524E+03  d E =-.450152E-13
    E0 / atoms = -960.60524 / 58 = -16.56216 eV
polymorph F3, state F3-1, 29 atoms: 1 F= -.48029136E+03 E0= -.48029136E+03  d E =-.164625E-22
    E0 / atoms = -480.29136 / 29 = -16.56177 eV
polymorph S620, state S620, 58 atoms: 1 F= -.96049713E+03 E0= -.96049713E+03  d E =-.208931E-24
    E0 / atoms = -960.49713 / 58 = -16.56030 eV
polymorph S620, state S644, 58 atoms: 1 F= -.96044259E+03 E0= -.96044259E+03  d E =-.171300E-18
    E0 / atoms = -960.44259 / 58 = -16.55936 eV
polymorph F3, state F3-361, 58 atoms: 1 F= -.96036062E+03 E0= -.96036062E+03  d E =-.447220E-23
    E0 / atoms = -960.36062 / 58 = -16.55794 eV
polymorph F1, state F1-2238, 58 atoms: 1 F= -.96027871E+03 E0= -.96027871E+03  d E =-.512383E-12
    E0 / atoms = -960.27871 / 58 = -16.55653 eV
polymorph F1, state F2-1031, 58 atoms: 1 F= -.96027504E+03 E0= -.96027504E+03  d E =-.994782E-25
    E0 / atoms = -960.27504 / 58 = -16.55647 eV
polymorph S628, state S628, 29 atoms: 1 F= -.48012727E+03 E0= -.48012727E+03  d E =-.328748E-14
    E0 / atoms = -480.12727 / 29 = -16.55611 eV
polymorph S619, state S619, 58 atoms: 1 F= -.96017954E+03 E0= -.96017954E+03  d E =-.696459E-14
    E0 / atoms = -960.17954 / 58 = -16.55482 eV
polymorph F3, state F3-596, 58 atoms: 1 F= -.96016743E+03 E0= -.96016743E+03  d E =-.115878E-23
    E0 / atoms = -960.16743 / 58 = -16.55461 eV
polymorph S612, state S606, 58 atoms: 1 F= -.96016273E+03 E0= -.96016273E+03  d E =-.268296E-15
    E0 / atoms = -960.16273 / 58 = -16.55453 eV
polymorph S612, state S612, 29 atoms: 1 F= -.48008004E+03 E0= -.48008004E+03  d E =-.380357E-32
    E0 / atoms = -480.08004 / 29 = -16.55448 eV
polymorph F3, state F3-814, 58 atoms: 1 F= -.95995393E+03 E0= -.95995393E+03  d E =-.205384E-22
    E0 / atoms = -959.95393 / 58 = -16.55093 eV
polymorph S639, state S639, 58 atoms: 1 F= -.95991598E+03 E0= -.95991598E+03  d E =-.938170E-12
    E0 / atoms = -959.91598 / 58 = -16.55028 eV
polymorph F1, state F1-SQS, 58 atoms: 1 F= -.95978084E+03 E0= -.95978084E+03  d E =-.879090E-27
    E0 / atoms = -959.78084 / 58 = -16.54795 eV
polymorph S1569, state S1569, 29 atoms: 1 F= -.47986400E+03 E0= -.47986400E+03  d E =-.557271E-18
    E0 / atoms = -479.86400 / 29 = -16.54703 eV
polymorph S1022, state S1362, 58 atoms: 1 F= -.95944329E+03 E0= -.95944329E+03  d E =-.133762E-19
    E0 / atoms = -959.44329 / 58 = -16.54213 eV
The same for the competing phases that are in no reaction up to 1200 K:
BrK (a lone molecule), 2 atoms: 1 F= -.23031641E+02 E0= -.23031641E+02  d E =-.315546E-29
    E0 / atoms = -23.03164 / 2 = -11.51582 eV
Br3Er (a lone molecule), 4 atoms: 1 F= -.78377343E+02 E0= -.78377343E+02  d E =-.261596E-26
    E0 / atoms = -78.37734 / 4 = -19.59434 eV
Cl3Er (a lone molecule), 4 atoms: 1 F= -.58415016E+02 E0= -.58415016E+02  d E =-.871253E-16
    E0 / atoms = -58.41502 / 4 = -14.60375 eV

VASP's OSZICAR for state F1-117:
       N       E                     dE             d eps       ncg     rms          rms(c)
DAV:   1    -0.961055182803E+03   -0.96106E+03   -0.88832E+00 11145   0.968E+00    0.425E+00
DAV:   2    -0.961013334475E+03    0.41848E-01   -0.82136E-01 13350   0.376E+00    0.680E+00
DAV:   3    -0.961030582784E+03   -0.17248E-01   -0.64826E-02 12720   0.850E-01    0.754E+00
DAV:   4    -0.961001710330E+03    0.28872E-01   -0.38303E-02 12450   0.731E-01    0.442E+00
DAV:   5    -0.961004555622E+03   -0.28453E-02   -0.77865E-02 12285   0.554E-01    0.179E+00
DAV:   6    -0.960999941012E+03    0.46146E-02   -0.11041E-02 12465   0.329E-01    0.140E+00
DAV:   7    -0.960997586023E+03    0.23550E-02   -0.61239E-03 11715   0.150E-01    0.926E-01
DAV:   8    -0.960996608502E+03    0.97752E-03   -0.25740E-03 13470   0.113E-01    0.509E-01
DAV:   9    -0.960996456600E+03    0.15190E-03   -0.63379E-04 12510   0.674E-02    0.349E-01
DAV:  10    -0.960996454128E+03    0.24724E-05   -0.15230E-04 10395   0.365E-02
   1 F= -.96099645E+03 E0= -.96099645E+03  d E =-.572130E-14

VASP's OUTCAR for state F1-117, positions and forces, with the atoms in the order Cl Cl Cl Cl Cl Cl Cl Cl K K Br Br Br Br Br Br Br Br Br Br Br Br Br Br Br Br Br Br Br Br Br Br Br Br Br Br Br Br Br Br Br Br Br Br Br Br Te Te Te Te Te Te Er Er Er Er Er Er:
 POSITION                                       TOTAL-FORCE (eV/Angst)
 -----------------------------------------------------------------------------------
      4.08979      7.76310      7.76016         0.002354     -0.001341      0.000218
      9.18003      0.69853     16.21148         0.000845     -0.000458      0.000359
      9.29159     16.39266     15.03495        -0.000519      0.001533      0.000575
      7.67289      8.79585      6.45929        -0.001536     -0.002823     -0.002391
      8.51295      9.68389      9.68817        -0.000578     -0.000854     -0.000705
      5.10122     10.91082      8.62251         0.001860     -0.001062      0.000598
      4.16152     10.30028      5.14829        -0.001774     -0.003743      0.000351
      5.43547      8.20186     11.13841         0.000659      0.000158      0.000155
      3.96179      8.69043      2.52400         0.000101      0.000631     -0.000428
      5.65794     16.55469     10.98169        -0.000177      0.001046      0.000658
      6.76345     15.50909      1.27929        -0.001412      0.001932     -0.003291
      3.36793     14.13465      0.09919         0.002713      0.002002     -0.000346
      3.96205      1.93493     13.16903        -0.000881      0.004961     -0.000582
      8.77728     12.90156      3.22620         0.009184      0.001030     -0.002064
     10.51107     12.10912     11.75595         0.008215      0.001683     -0.000991
      5.62138      6.58277      4.68763         0.001910     -0.005019     -0.002445
      5.85299     14.77212     13.59177        -0.001696      0.002478      0.003553
      3.29408      1.67847      4.10211         0.001392     -0.005588      0.009471
      8.49486      6.86368     12.68754         0.003017      0.002936      0.010307
      6.91402      0.28886      2.62995         0.000482     -0.002466     -0.002165
      7.16282     13.07647     10.52776         0.001992     -0.012999      0.008324
      5.39169     11.95369      2.07572         0.003227      0.007561      0.007951
      8.74918      4.15404     15.42660         0.003177      0.001602     -0.000899
      3.55825      4.32785      6.88805        -0.000095     -0.001309      0.000960
      9.49230     15.91809      5.87319        -0.002597      0.001390      0.004220
      3.56893      0.57538      8.09161        -0.015947      0.016992      0.004812
      8.66816      7.81944     16.78841        -0.019858     -0.022589      0.007768
     11.13937      9.20933     14.45913        -0.001197     -0.002631      0.002123
      7.48395      9.22545      2.90864        -0.001193     -0.004491     -0.001059
      9.15281     15.87236     11.45731         0.000303      0.004385     -0.004447
      6.82137      3.04016      5.44351        -0.002944      0.000785     -0.001148
      5.16616      5.47760     13.99319        -0.002950     -0.000717     -0.001686
      6.97208      1.30049      8.79726         0.005021     -0.014345     -0.013835
      1.83572      7.09152      0.23446         0.007420      0.013749     -0.015877
      2.87203     10.63930      0.02906         0.004981      0.016267      0.003277
     11.38964     14.42679      8.65153         0.005808     -0.011220      0.002559
      8.32352     12.37557      6.95658        -0.001309     -0.000495     -0.000946
      9.97072     12.76148     15.52622        -0.001935      0.002931      0.001004
      5.74623      4.04021      1.87933        -0.004209      0.003193     -0.002215
      4.07889      4.57576     10.43394        -0.004317     -0.005637     -0.002490
      7.48676      3.23498     11.83621         0.002448      0.000736      0.005303
      2.29737      5.32613      3.33666         0.000434     -0.002504      0.005641
      7.36271     11.02664     13.48280         0.000870      0.001874     -0.003338
      5.64424     14.01018      4.99753         0.000908     -0.000096     -0.001922
      2.10731      2.54642      0.31278        -0.001138      0.002261     -0.001221
      7.31129      5.99405      8.88405        -0.000597     -0.000992      0.001763
      4.54969      4.25965      4.57360        -0.003710      0.001283     -0.003933
      9.73574      4.26545     13.10846        -0.002929     -0.000217     -0.003357
      6.74657     11.88897      4.22084        -0.003398     -0.005174     -0.001420
      8.45890     13.15043     12.70045        -0.004605      0.004397     -0.003372
      9.15707     15.82407      8.37334         0.005836      0.013017      0.002428
     10.87934      9.28226     16.96846         0.005346     -0.012001      0.002283
      7.96673      2.79421      2.86156        -0.000798     -0.003399      0.000043
      6.31422      5.79234     11.42299         0.000880      0.006125     -0.001392
      9.77861     10.10799      7.38546         0.002469      0.000861     -0.002907
     11.36461     15.04863     15.95074         0.002003      0.000842     -0.003619
      4.53817     16.62671      0.09195        -0.001208     -0.002550      0.000381
      6.35117      8.62687      8.70081        -0.000349      0.006078     -0.000593
 -----------------------------------------------------------------------------------
    total drift:                               -0.010280      0.006052     -0.000727
